# More states and competing phases in DFT: TlAgAs3AuO9

DFT here is VASP in r²SCAN+rVV10.

As2O5, as DFT relaxed it:
P212121; a 4.629, b 8.478, c 8.659, α 90.0, β 90.0, γ 90.0
As 4a 0.884 0.033 0.716
As 4a 0.878 0.652 0.098
O 4a 0.053 0.504 0.976
O 4a 0.207 0.725 0.752
O 4a 0.899 0.316 0.456
O 4a 0.134 0.607 0.257
O 4a 0.673 0.478 0.167
As has 4 or 6 O at 1.68–1.85 Å.

The relaxation of As2O5 on the coarser k-mesh, printed by the script:
step   energy/eV  volume/Å³  force/(eV/Å)  pressure/GPa  cycles
   1  -264.61641    344.023        0.0732        -1.025       8
   2   -264.6367    339.854        0.0317        -0.042      11

VASP's OSZICAR for As2O5, on the final 5×3×3 k-mesh:
       N       E                     dE             d eps       ncg     rms          rms(c)
DAV:   1    -0.264626109903E+03   -0.26463E+03   -0.55939E+00  4526   0.176E+01    0.230E+00
DAV:   2    -0.264644916219E+03   -0.18806E-01   -0.46061E-01  4824   0.347E+00    0.118E+00
DAV:   3    -0.264641349304E+03    0.35669E-02   -0.58325E-02  5150   0.146E+00    0.396E-01
DAV:   4    -0.264640669723E+03    0.67958E-03   -0.53523E-03  5192   0.626E-01    0.210E-01
DAV:   5    -0.264640515203E+03    0.15452E-03   -0.16629E-03  6344   0.283E-01    0.289E-02
DAV:   6    -0.264640549535E+03   -0.34332E-04   -0.17764E-04  4288   0.102E-01    0.149E-02
DAV:   7    -0.264640570143E+03   -0.20608E-04   -0.29048E-05  3704   0.385E-02    0.744E-03
DAV:   8    -0.264640570000E+03    0.14254E-06   -0.75452E-06  2496   0.214E-02
   1 F= -.26464057E+03 E0= -.26464057E+03  d E =-.616448E-33

AgAu7, as DFT relaxed it:
Fm-3m; a 8.198, b 8.198, c 8.198, α 90.0, β 90.0, γ 90.0
Ag 4a 0.000 0.000 0.000
Au 24d 0.000 0.750 0.750
Au 4b 0.500 0.000 0.000
Ag has 12 neighbours at 2.90 Å; Au has 12 neighbours at 2.90 Å.

The relaxation of AgAu7 on the coarser k-mesh, printed by the script:
step   energy/eV  volume/Å³  force/(eV/Å)  pressure/GPa  cycles
   1   -364.7807    142.079             0        -3.927       9
   2  -364.82719    137.881             0          0.44      10
   3  -364.82777    138.293             0         0.064      10
   4   -364.9662    138.293             0        -0.583       9
   5   -364.9672    137.753             0        -0.009      12

VASP's OSZICAR for AgAu7, on the final 7×7×7 k-mesh:
       N       E                     dE             d eps       ncg     rms          rms(c)
DAV:   1    -0.365046591738E+03   -0.36505E+03   -0.37720E+00  5960   0.207E+01    0.110E+01
DAV:   2    -0.364975853191E+03    0.70739E-01   -0.24807E-01  7240   0.578E+00    0.738E+00
DAV:   3    -0.364975884388E+03   -0.31197E-04   -0.77478E-02  7024   0.238E+00    0.598E-01
DAV:   4    -0.364972468645E+03    0.34157E-02   -0.18156E-02  5984   0.212E+00    0.180E-01
DAV:   5    -0.364972555595E+03   -0.86950E-04   -0.12851E-03  6160   0.623E-01    0.843E-02
DAV:   6    -0.364972606648E+03   -0.51053E-04   -0.19907E-04  6088   0.189E-01    0.476E-02
DAV:   7    -0.364972619237E+03   -0.12590E-04   -0.33269E-05  5064   0.786E-02    0.166E-02
DAV:   8    -0.364972622464E+03   -0.32266E-05   -0.17064E-06  2600   0.253E-02    0.346E-03
DAV:   9    -0.364972622601E+03   -0.13684E-06   -0.17347E-06  2432   0.169E-02
   1 F= -.36497262E+03 E0= -.36496720E+03  d E =-.108376E-01

AgAu8, as DFT relaxed it:
I4/mmm; a 8.664, b 8.664, c 4.130, α 90.0, β 90.0, γ 90.0
Ag 2a 0.000 0.000 0.000
Au 8i 0.833 0.500 0.500
Au 8h 0.834 0.166 0.500
Ag has 12 neighbours at 2.88–2.90 Å; Au has 12 neighbours at 2.87–2.92 Å.

The relaxation of AgAu8 on the coarser k-mesh, printed by the script:
step   energy/eV  volume/Å³  force/(eV/Å)  pressure/GPa  cycles
   1  -414.37498    159.812         0.053        -4.337       9
   2  -414.44695    155.419        0.0017         -0.47      11
   3  -414.44471    154.731        0.0091         0.336      10
   4  -414.45098    155.013        0.0018        -0.045      11

VASP's OSZICAR for AgAu8, on the final 9×6×6 k-mesh:
       N       E                     dE             d eps       ncg     rms          rms(c)
DAV:   1    -0.414516582074E+03   -0.41452E+03   -0.44333E+00 24992   0.187E+01    0.110E+01
DAV:   2    -0.414426578293E+03    0.90004E-01   -0.36238E-01 31144   0.771E+00    0.790E+00
DAV:   3    -0.414430218099E+03   -0.36398E-02   -0.11702E-01 32432   0.319E+00    0.729E-01
DAV:   4    -0.414425616599E+03    0.46015E-02   -0.14288E-02 29992   0.177E+00    0.129E-01
DAV:   5    -0.414425782447E+03   -0.16585E-03   -0.21486E-03 30312   0.527E-01    0.770E-02
DAV:   6    -0.414425833574E+03   -0.51127E-04   -0.16953E-04 31472   0.169E-01    0.377E-02
DAV:   7    -0.414425851816E+03   -0.18242E-04   -0.14446E-05 17096   0.557E-02    0.909E-03
DAV:   8    -0.414425853483E+03   -0.16675E-05   -0.33366E-06 11064   0.249E-02
   1 F= -.41442585E+03 E0= -.41441950E+03  d E =-.127040E-01

AgAu3, as DFT relaxed it:
Pm-3m; a 4.096, b 4.096, c 4.096, α 90.0, β 90.0, γ 90.0
Ag 1b 0.500 0.500 0.500
Au 3d 0.500 0.000 0.000
Ag has 12 neighbours at 2.90 Å; Au has 12 neighbours at 2.90 Å.

The relaxation of AgAu3 on the coarser k-mesh, printed by the script:
step   energy/eV  volume/Å³  force/(eV/Å)  pressure/GPa  cycles
   1  -167.15879     70.745             0        -3.004       9
   2  -167.17318     69.035             0         0.418      10
   3  -167.17316     69.239             0        -0.021      12
   4   -167.2766     69.239             0        -1.047       9
   5  -167.27827     68.722             0         0.089      11

VASP's OSZICAR for AgAu3, on the final 8×8×8 k-mesh:
       N       E                     dE             d eps       ncg     rms          rms(c)
DAV:   1    -0.167386850382E+03   -0.16739E+03   -0.17818E+00  7376   0.155E+01    0.565E+00
DAV:   2    -0.167282608382E+03    0.10424E+00   -0.45861E-01  8544   0.129E+01    0.521E+00
DAV:   3    -0.167281378045E+03    0.12303E-02   -0.44641E-02  6432   0.260E+00    0.326E+00
DAV:   4    -0.167281196080E+03    0.18196E-03   -0.68193E-03  7600   0.850E-01    0.120E-01
DAV:   5    -0.167281122075E+03    0.74005E-04   -0.65999E-04  7680   0.525E-01    0.584E-02
DAV:   6    -0.167281142271E+03   -0.20196E-04   -0.66283E-05  7968   0.996E-02    0.157E-02
DAV:   7    -0.167281150123E+03   -0.78522E-05   -0.68542E-06  5808   0.330E-02    0.333E-03
DAV:   8    -0.167281151223E+03   -0.10997E-05   -0.29599E-07  3840   0.970E-03
   1 F= -.16728115E+03 E0= -.16727827E+03  d E =-.577188E-02

AgAu4, as DFT relaxed it:
I4/m; a 6.492, b 6.492, c 4.080, α 90.0, β 90.0, γ 90.0
Ag 2a 0.000 0.000 0.000
Au 8h 0.800 0.400 0.000
Ag has 12 neighbours at 2.89–2.90 Å; Au has 12 neighbours at 2.89–2.91 Å.

The relaxation of AgAu4 on the coarser k-mesh, printed by the script:
step   energy/eV  volume/Å³  force/(eV/Å)  pressure/GPa  cycles
   1  -216.69186     88.683        0.0615        -4.449       8
   2  -216.73569      85.62        0.0174         0.591      12
   3  -216.73648     85.929        0.0052         0.031      10
   4  -216.73695     85.987        0.0016        -0.141      11

VASP's OSZICAR for AgAu4, on the final 10×7×7 k-mesh:
       N       E                     dE             d eps       ncg     rms          rms(c)
DAV:   1    -0.216752858684E+03   -0.21675E+03   -0.21249E+00 49504   0.202E+01    0.837E+00
DAV:   2    -0.216709834755E+03    0.43024E-01   -0.14857E-01 55904   0.648E+00    0.533E+00
DAV:   3    -0.216709143748E+03    0.69101E-03   -0.43515E-02 55712   0.214E+00    0.978E-01
DAV:   4    -0.216707785669E+03    0.13581E-02   -0.65955E-03 42072   0.167E+00    0.174E-01
DAV:   5    -0.216707870445E+03   -0.84776E-04   -0.12945E-03 43768   0.780E-01    0.468E-02
DAV:   6    -0.216707904160E+03   -0.33715E-04   -0.37999E-04 55048   0.240E-01    0.272E-02
DAV:   7    -0.216707921166E+03   -0.17006E-04   -0.43159E-05 50448   0.108E-01    0.211E-02
DAV:   8    -0.216707919669E+03    0.14973E-05   -0.64539E-06 27904   0.466E-02
   1 F= -.21670792E+03 E0= -.21670458E+03  d E =-.667939E-02

Ag3Au13, as DFT relaxed it:
Amm2; a 7.927, b 8.349, c 8.340, α 90.0, β 90.0, γ 90.0
Ag 4c 0.250 0.000 0.000
Ag 2a 0.000 0.000 0.750
Au 8f 0.249 0.250 0.750
Au 4c 0.250 0.000 0.501
Au 4d 0.000 0.749 0.500
Au 2a 0.000 0.000 0.248
Au 2b 0.500 0.000 0.752
Au 4e 0.500 0.749 0.500
Au 2b 0.500 0.000 0.249
Ag has 12 neighbours at 2.87–2.96 Å; Au has 12 neighbours at 2.87–2.97 Å.

The relaxation of Ag3Au13 on the coarser k-mesh, printed by the script:
step   energy/eV  volume/Å³  force/(eV/Å)  pressure/GPa  cycles
   1   -699.3069    283.317        0.0412        -3.778      10
   2  -699.39535    275.267        0.0069         0.379      22
   3  -699.39628    275.969        0.0044        -0.015      14

VASP's OSZICAR for Ag3Au13, on the final 6×6×4 k-mesh:
       N       E                     dE             d eps       ncg     rms          rms(c)
DAV:   1    -0.699631234769E+03   -0.69963E+03   -0.65080E+00 20863   0.175E+01    0.130E+01
DAV:   2    -0.699488571979E+03    0.14266E+00   -0.53664E-01 25068   0.798E+00    0.960E+00
DAV:   3    -0.699504010354E+03   -0.15438E-01   -0.28838E-01 26540   0.367E+00    0.852E-01
DAV:   4    -0.699490295574E+03    0.13715E-01   -0.47678E-02 22988   0.268E+00    0.417E-01
DAV:   5    -0.699491036705E+03   -0.74113E-03   -0.71098E-03 26500   0.657E-01    0.120E-01
DAV:   6    -0.699491131106E+03   -0.94401E-04   -0.22335E-04 23988   0.184E-01    0.542E-02
DAV:   7    -0.699491167137E+03   -0.36031E-04   -0.71573E-05 16207   0.103E-01    0.214E-02
DAV:   8    -0.699491178067E+03   -0.10931E-04   -0.98642E-06  8996   0.289E-02    0.166E-02
DAV:   9    -0.699491177121E+03    0.94648E-06   -0.43731E-06  8239   0.252E-02
   1 F= -.69949118E+03 E0= -.69948430E+03  d E =-.137504E-01

Ag3Au8, as DFT relaxed it:
C2/m; a 9.125, b 4.128, c 10.464, α 90.0, β 106.4, γ 90.0
Ag 2a 0.000 0.000 0.000
Ag 4i 0.909 0.000 0.364
Au 4i 0.727 0.000 0.091
Au 4i 0.045 0.500 0.817
Au 4i 0.318 0.500 0.728
Au 4i 0.136 0.500 0.455
Ag has 12 neighbours at 2.86–2.92 Å; Au has 12 neighbours at 2.86–2.92 Å.

The relaxation of Ag3Au8 on the coarser k-mesh, printed by the script:
step   energy/eV  volume/Å³  force/(eV/Å)  pressure/GPa  cycles
   1  -452.34793    194.888        0.0774        -4.349      10
   2  -452.43727    190.402         0.025        -1.105      13
   3  -452.43824    188.027        0.0217         0.648      12
   4  -452.44721    188.761        0.0046          0.08      14
   5  -452.44718    189.115        0.0053        -0.057      11
   6  -452.44789    188.976        0.0025        -0.062      13
   7  -452.44783     188.84        0.0032         0.279      12
   8   -452.4479    188.981        0.0027         0.077      13
   9  -452.44791    188.991        0.0005         0.137      14
  10  -452.44741    189.278        0.0139        -0.302      14
  11  -452.44788    189.054        0.0017        -0.057      12

VASP's OSZICAR for Ag3Au8, on the final 9×8×4 k-mesh:
       N       E                     dE             d eps       ncg     rms          rms(c)
DAV:   1    -0.452448350777E+03   -0.45245E+03   -0.42803E+00 53624   0.161E+01    0.985E+00
DAV:   2    -0.452354752419E+03    0.93598E-01   -0.38228E-01 66136   0.648E+00    0.726E+00
DAV:   3    -0.452364966586E+03   -0.10214E-01   -0.17757E-01 67184   0.325E+00    0.783E-01
DAV:   4    -0.452353621842E+03    0.11345E-01   -0.47025E-02 60223   0.294E+00    0.214E-01
DAV:   5    -0.452354131961E+03   -0.51012E-03   -0.41591E-03 67792   0.709E-01    0.726E-02
DAV:   6    -0.452354200776E+03   -0.68815E-04   -0.18571E-04 70606   0.178E-01    0.311E-02
DAV:   7    -0.452354226723E+03   -0.25947E-04   -0.37629E-05 40120   0.100E-01    0.155E-02
DAV:   8    -0.452354235334E+03   -0.86104E-05   -0.51908E-06 22980   0.268E-02    0.748E-03
DAV:   9    -0.452354235049E+03    0.28480E-06   -0.25406E-06 21752   0.218E-02
   1 F= -.45235424E+03 E0= -.45234689E+03  d E =-.146821E-01

Ag3Au7, as DFT relaxed it:
C2/m; a 14.910, b 3.910, c 6.026, α 90.0, β 101.8, γ 90.0
Ag 2a 0.000 0.000 0.000
Ag 4i 0.200 0.000 0.600
Au 2c 0.000 0.000 0.500
Au 4i 0.199 0.000 0.100
Au 4i 0.399 0.000 0.700
Au 4i 0.400 0.000 0.201
Ag has 12 neighbours at 2.86–3.02 Å; Au has 12 neighbours at 2.86–3.02 Å.

The relaxation of Ag3Au7 on the coarser k-mesh, printed by the script:
step   energy/eV  volume/Å³  force/(eV/Å)  pressure/GPa  cycles
   1  -402.77266    176.439        0.0544        -3.767       9
   2  -402.84198    172.346        0.0112        -0.467      13
   3  -402.84872     171.25        0.0196         0.575      11
   4  -402.85012    171.862        0.0027         0.063      12
   5  -402.85082    171.923        0.0025        -0.076      13

VASP's OSZICAR for Ag3Au7, on the final 9×6×5 k-mesh:
       N       E                     dE             d eps       ncg     rms          rms(c)
DAV:   1    -0.402948556268E+03   -0.40295E+03   -0.38963E+00 44426   0.161E+01    0.900E+00
DAV:   2    -0.402863191163E+03    0.85365E-01   -0.36391E-01 57232   0.694E+00    0.681E+00
DAV:   3    -0.402869520116E+03   -0.63290E-02   -0.14322E-01 57466   0.295E+00    0.573E-01
DAV:   4    -0.402862548308E+03    0.69718E-02   -0.31675E-02 51208   0.227E+00    0.152E-01
DAV:   5    -0.402862824993E+03   -0.27668E-03   -0.23802E-03 49434   0.657E-01    0.566E-02
DAV:   6    -0.402862896498E+03   -0.71504E-04   -0.25224E-04 55456   0.163E-01    0.270E-02
DAV:   7    -0.402862916335E+03   -0.19837E-04   -0.12358E-05 26970   0.627E-02    0.181E-02
DAV:   8    -0.402862922430E+03   -0.60949E-05   -0.88872E-06 24360   0.313E-02    0.589E-03
DAV:   9    -0.402862922517E+03   -0.87835E-07   -0.24748E-06 18638   0.233E-02
   1 F= -.40286292E+03 E0= -.40285656E+03  d E =-.127251E-01

Ag2Au7, as DFT relaxed it:
P-31m; a 4.990, b 4.990, c 7.181, α 90.0, β 90.0, γ 120.0
Ag 2c 0.333 0.667 0.000
Au 1a 0.000 0.000 0.000
Au 6k 0.667 0.000 0.331
Ag has 12 neighbours at 2.88–2.90 Å; Au has 12 neighbours at 2.88–2.95 Å.

The relaxation of Ag2Au7 on the coarser k-mesh, printed by the script:
step   energy/eV  volume/Å³  force/(eV/Å)  pressure/GPa  cycles
   1  -383.83168    159.353        0.0217        -4.018       8
   2  -383.88973    154.406        0.0342         0.723      13
   3  -383.89554    154.758        0.0179        -0.041      11
   4   -383.8966    154.855        0.0015        -0.002      11

VASP's OSZICAR for Ag2Au7, on the final 8×8×5 k-mesh:
       N       E                     dE             d eps       ncg     rms          rms(c)
DAV:   1    -0.383984107451E+03   -0.38398E+03   -0.43093E+00 12832   0.206E+01    0.109E+01
DAV:   2    -0.383905492543E+03    0.78615E-01   -0.32214E-01 15544   0.631E+00    0.735E+00
DAV:   3    -0.383906186904E+03   -0.69436E-03   -0.96588E-02 15136   0.237E+00    0.460E-01
DAV:   4    -0.383901825706E+03    0.43612E-02   -0.21554E-02 14480   0.191E+00    0.162E-01
DAV:   5    -0.383902044698E+03   -0.21899E-03   -0.11828E-03 14192   0.486E-01    0.799E-02
DAV:   6    -0.383902093809E+03   -0.49112E-04   -0.11914E-04 15664   0.127E-01    0.418E-02
DAV:   7    -0.383902104040E+03   -0.10230E-04   -0.49379E-06  6128   0.332E-02    0.617E-03
DAV:   8    -0.383902104429E+03   -0.38923E-06   -0.20081E-06  5376   0.194E-02
   1 F= -.38390210E+03 E0= -.38389614E+03  d E =-.119328E-01
